# Searches of neighbouring compositions: Ce3Tl2Zn2O9

DFT here is VASP in r²SCAN+rVV10. “The potential” is a learned interatomic potential.

Tl2ZnO4, as DFT relaxed it:
P-1; a 6.050, b 7.057, c 9.439, α 79.2, β 84.2, γ 90.0
Tl 2i 0.388 0.082 0.647
Tl 2i 0.496 0.256 0.999
Tl 1a 0.000 0.000 0.000
Tl 2i 0.111 0.657 0.354
Tl 1c 0.000 0.500 0.000
Zn 2i 0.113 0.175 0.335
Zn 2i 0.388 0.593 0.662
O 2i 0.350 0.535 0.879
O 2i 0.148 0.721 0.115
O 2i 0.353 0.027 0.887
O 2i 0.148 0.225 0.119
O 2i 0.460 0.637 0.378
O 2i 0.077 0.616 0.611
O 2i 0.422 0.171 0.389
O 2i 0.040 0.073 0.624
Tl has 5 or 6 O at 2.14–2.39 Å; Zn has 4 O at 1.94–2.00 Å.

The relaxation of Tl2ZnO4 on the coarser k-mesh, printed by the script:
step   energy/eV  volume/Å³  force/(eV/Å)  pressure/GPa  cycles
   1  -575.90268    387.315        0.4796         2.852      11
   2  -576.03795    393.706        0.0526         0.203      13
   3  -576.04125     393.97        0.0312        -0.118      13
   4  -576.04364    393.804         0.011        -0.038      13

VASP's OSZICAR for Tl2ZnO4, on the final 6×5×4 k-mesh:
       N       E                     dE             d eps       ncg     rms          rms(c)
DAV:   1    -0.576195795721E+03   -0.57620E+03   -0.73997E+00 29088   0.301E+01    0.259E+00
DAV:   2    -0.576132526471E+03    0.63269E-01   -0.79398E-01 32088   0.210E+01    0.108E+00
DAV:   3    -0.576140880691E+03   -0.83542E-02   -0.11860E-01 34928   0.435E+00    0.502E-01
DAV:   4    -0.576141831777E+03   -0.95109E-03   -0.16207E-02 34936   0.120E+00    0.200E-01
DAV:   5    -0.576141915344E+03   -0.83567E-04   -0.27636E-03 31840   0.693E-01    0.660E-02
DAV:   6    -0.576141857169E+03    0.58175E-04   -0.57803E-04 35760   0.320E-01    0.273E-02
DAV:   7    -0.576141817034E+03    0.40135E-04   -0.69136E-05 25144   0.140E-01    0.137E-02
DAV:   8    -0.576141796712E+03    0.20322E-04   -0.13411E-05 15144   0.557E-02    0.438E-03
DAV:   9    -0.576141793792E+03    0.29201E-05   -0.99398E-06 14120   0.606E-02
   1 F= -.57614179E+03 E0= -.57614026E+03  d E =-.307097E-02

Tl2Zn6O7, as DFT relaxed it:
P1; a 3.287, b 5.534, c 23.171, α 84.0, β 85.9, γ 90.0
Tl 0.130 0.105 0.240
Tl 0.553 0.040 0.395
Tl 0.666 0.636 0.172
Tl 0.086 0.560 0.329
Zn 0.720 0.061 0.069
Zn 0.500 0.140 0.506
Zn 0.279 0.949 0.953
Zn 0.946 0.261 0.614
Zn 0.837 0.156 0.838
Zn 0.392 0.044 0.725
Zn 0.225 0.554 0.059
Zn 0.005 0.644 0.495
Zn 0.781 0.438 0.950
Zn 0.447 0.753 0.613
Zn 0.336 0.660 0.840
Zn 0.891 0.545 0.727
O 0.598 0.911 0.305
O 0.323 0.987 0.866
O 0.879 0.194 0.752
O 0.208 0.871 0.093
O 0.989 0.296 0.527
O 0.765 0.093 0.981
O 0.434 0.084 0.639
O 0.044 0.736 0.413
O 0.824 0.483 0.864
O 0.378 0.696 0.753
O 0.710 0.395 0.090
O 0.488 0.789 0.528
O 0.269 0.595 0.974
O 0.933 0.584 0.641
Tl has 2 or 3 O at 2.26–2.69 Å; Zn has 3 or 4 O at 1.91–2.02 Å.

The relaxation of Tl2Zn6O7 on the coarser k-mesh, printed by the script:
step   energy/eV  volume/Å³  force/(eV/Å)  pressure/GPa  cycles
   1  -435.68976    418.715        0.3374         0.046      12
   2  -435.65833    410.388        0.3453         1.521      16
   3  -435.70895     418.06        0.0319         0.016      16

VASP's OSZICAR for Tl2Zn6O7, on the final 7×4×1 k-mesh:
       N       E                     dE             d eps       ncg     rms          rms(c)
DAV:   1    -0.435965444487E+03   -0.43597E+03   -0.61139E+00  8808   0.279E+01    0.306E+00
DAV:   2    -0.435739598223E+03    0.22585E+00   -0.11510E+00  8368   0.239E+01    0.115E+00
DAV:   3    -0.435733093768E+03    0.65045E-02   -0.19501E-01  8376   0.116E+01    0.559E-01
DAV:   4    -0.435735917632E+03   -0.28239E-02   -0.46895E-02  8920   0.396E+00    0.300E-01
DAV:   5    -0.435735958559E+03   -0.40927E-04   -0.10734E-02  8464   0.176E+00    0.104E-01
DAV:   6    -0.435735907785E+03    0.50774E-04   -0.23493E-03  8808   0.876E-01    0.317E-02
DAV:   7    -0.435735957144E+03   -0.49359E-04   -0.88644E-04  7080   0.452E-01    0.217E-02
DAV:   8    -0.435735946921E+03    0.10223E-04   -0.18709E-04  6864   0.385E-01    0.856E-03
DAV:   9    -0.435735934974E+03    0.11948E-04   -0.82452E-05  6240   0.103E-01    0.546E-03
DAV:  10    -0.435735923502E+03    0.11472E-04   -0.18118E-05  4160   0.811E-02    0.331E-03
DAV:  11    -0.435735921555E+03    0.19470E-05   -0.56934E-06  3592   0.571E-02
   1 F= -.43573592E+03 E0= -.43573592E+03  d E =-.177146E-11

TlZnO2, as DFT relaxed it:
P1; a 5.753, b 6.618, c 12.346, α 97.7, β 94.4, γ 90.0
Tl 0.902 0.837 0.306
Tl 0.270 0.915 0.554
Tl 0.408 0.090 0.316
Tl 0.783 0.150 0.645
Tl 0.908 0.336 0.317
Tl 0.284 0.441 0.645
Tl 0.401 0.585 0.308
Tl 0.770 0.632 0.554
Zn 0.696 0.024 0.054
Zn 0.482 0.217 0.850
Zn 0.199 0.773 0.053
Zn 0.003 0.962 0.845
Zn 0.692 0.523 0.054
Zn 0.504 0.730 0.844
Zn 0.189 0.273 0.056
Zn 0.983 0.477 0.850
O 0.143 0.214 0.798
O 0.227 0.815 0.214
O 0.661 0.969 0.801
O 0.092 0.103 0.413
O 0.580 0.853 0.418
O 0.718 0.065 0.216
O 0.021 0.010 0.008
O 0.524 0.763 0.007
O 0.161 0.702 0.801
O 0.216 0.312 0.217
O 0.643 0.454 0.798
O 0.080 0.626 0.418
O 0.592 0.371 0.414
O 0.725 0.560 0.215
O 0.018 0.513 0.011
O 0.515 0.262 0.011
Tl has 3 or 6 O at 2.21–2.73 Å; Zn has 4 O at 1.96–2.03 Å.

The relaxation of TlZnO2 on the coarser k-mesh, printed by the script:
step   energy/eV  volume/Å³  force/(eV/Å)  pressure/GPa  cycles
   1  -618.83028    471.853        0.4704         1.191      13
   2   -618.8117    480.992        0.4719         0.107      14
   3  -618.89151    471.368         0.073         0.176      14
   4  -618.89878    466.991        0.0954          0.31      14
   5  -618.90407    464.372        0.0716         0.247      14
   6  -618.90545    464.487        0.0147         0.055      12

VASP's OSZICAR for TlZnO2, on the final 4×4×2 k-mesh:
       N       E                     dE             d eps       ncg     rms          rms(c)
DAV:   1    -0.619012568526E+03   -0.61901E+03   -0.61656E+00 11832   0.213E+01    0.246E+00
DAV:   2    -0.618906228728E+03    0.10634E+00   -0.75471E-01 11960   0.163E+01    0.115E+00
DAV:   3    -0.618903714649E+03    0.25141E-02   -0.13771E-01 11784   0.786E+00    0.535E-01
DAV:   4    -0.618905497901E+03   -0.17833E-02   -0.26104E-02 13088   0.306E+00    0.240E-01
DAV:   5    -0.618905567257E+03   -0.69355E-04   -0.53001E-03 12528   0.137E+00    0.524E-02
DAV:   6    -0.618905657224E+03   -0.89967E-04   -0.16628E-03 11176   0.574E-01    0.233E-02
DAV:   7    -0.618905666339E+03   -0.91155E-05   -0.30612E-04 10192   0.261E-01    0.133E-02
DAV:   8    -0.618905643865E+03    0.22474E-04   -0.47518E-05  7352   0.166E-01    0.568E-03
DAV:   9    -0.618905627030E+03    0.16835E-04   -0.10379E-05  5168   0.533E-02    0.219E-03
DAV:  10    -0.618905624787E+03    0.22438E-05   -0.62517E-06  5016   0.399E-02
   1 F= -.61890562E+03 E0= -.61890562E+03  d E =-.746370E-32

Tl2Zn4O5, as DFT relaxed it:
Cc; a 30.142, b 3.281, c 6.537, α 90.0, β 93.4, γ 90.0
Tl 4a 0.167 0.753 0.339
Tl 4a 0.772 0.503 0.080
Zn 4a 0.007 0.003 0.295
Zn 4a 0.861 0.001 0.255
Zn 4a 0.934 0.501 0.025
Zn 4a 0.080 0.498 0.066
O 4a 0.043 0.503 0.305
O 4a 0.897 0.501 0.265
O 4a 0.117 0.998 0.076
O 4a 0.823 0.002 0.993
O 4a 0.970 0.001 0.035
Tl has 2 O at 2.35–2.37 Å; Zn has 4 O at 1.97–1.99 Å.

The relaxation of Tl2Zn4O5 on the coarser k-mesh, printed by the script:
step   energy/eV  volume/Å³  force/(eV/Å)  pressure/GPa  cycles
   1  -365.57339    325.382        0.3598         0.114      14
   2  -365.58611    318.913         0.329          1.07      16
   3  -365.61644    321.571        0.1127        -0.024      13
   4  -365.62704    322.648        0.0629        -0.033      12
   5  -365.63051    322.715        0.0279         0.065      12

VASP's OSZICAR for Tl2Zn4O5, on the final 7×4×2 k-mesh:
       N       E                     dE             d eps       ncg     rms          rms(c)
DAV:   1    -0.365815276073E+03   -0.36582E+03   -0.49158E+00 12992   0.310E+01    0.229E+00
DAV:   2    -0.365697110930E+03    0.11817E+00   -0.90245E-01 12128   0.274E+01    0.899E-01
DAV:   3    -0.365692207505E+03    0.49034E-02   -0.16354E-01 12504   0.115E+01    0.415E-01
DAV:   4    -0.365693514681E+03   -0.13072E-02   -0.36670E-02 13880   0.426E+00    0.202E-01
DAV:   5    -0.365693322515E+03    0.19217E-03   -0.66806E-03 14160   0.204E+00    0.582E-02
DAV:   6    -0.365693635701E+03   -0.31319E-03   -0.42818E-03 11728   0.898E-01    0.329E-02
DAV:   7    -0.365693655659E+03   -0.19958E-04   -0.47126E-04 11352   0.466E-01    0.173E-02
DAV:   8    -0.365693632347E+03    0.23312E-04   -0.85314E-05 11152   0.245E-01    0.758E-03
DAV:   9    -0.365693617859E+03    0.14488E-04   -0.48898E-05  7872   0.127E-01    0.542E-03
DAV:  10    -0.365693608810E+03    0.90487E-05   -0.91912E-06  5520   0.105E-01    0.170E-03
DAV:  11    -0.365693606798E+03    0.20121E-05   -0.23784E-06  5280   0.330E-02
   1 F= -.36569361E+03 E0= -.36569361E+03  d E =-.325538-112

Tl2O3, as DFT relaxed it:
Ia-3; a 10.576, b 10.576, c 10.576, α 90.0, β 90.0, γ 90.0
Tl 8a 0.500 0.000 0.000
Tl 24d 0.217 0.000 0.750
O 48e 0.139 0.367 0.404
Tl has 6 O at 2.22–2.31 Å.

The relaxation of Tl2O3 on the coarser k-mesh, printed by the script:
step    energy/eV  volume/Å³  force/(eV/Å)  pressure/GPa  cycles
   1  -1013.44523     596.55        0.0705        -1.074       7
   2  -1013.46616    591.472        0.0031         0.022      12

VASP's OSZICAR for Tl2O3, on the final 5×5×5 k-mesh:
       N       E                     dE             d eps       ncg     rms          rms(c)
DAV:   1    -0.101344010439E+04   -0.10134E+04   -0.72640E+00  7808   0.167E+01    0.229E+00
DAV:   2    -0.101343387395E+04    0.62304E-02   -0.67782E-01  9016   0.371E+00    0.133E+00
DAV:   3    -0.101344380098E+04   -0.99270E-02   -0.65879E-02  7536   0.175E+00    0.580E-01
DAV:   4    -0.101344720137E+04   -0.34004E-02   -0.64184E-03  9104   0.712E-01    0.116E-01
DAV:   5    -0.101344727028E+04   -0.68914E-04   -0.88612E-04  8992   0.239E-01    0.374E-02
DAV:   6    -0.101344729673E+04   -0.26447E-04   -0.15027E-04  6824   0.846E-02    0.143E-02
DAV:   7    -0.101344730766E+04   -0.10938E-04   -0.36614E-05  4240   0.456E-02
   1 F= -.10134473E+04 E0= -.10134449E+04  d E =-.476874E-02

Tl4O3, as DFT relaxed it:
P21/m; a 7.584, b 3.476, c 10.916, α 90.0, β 109.4, γ 90.0
Tl 2e 0.426 0.750 0.609
Tl 2e 0.066 0.250 0.367
Tl 2e 0.306 0.250 0.854
Tl 2e 0.778 0.250 0.867
O 2e 0.222 0.250 0.599
O 2e 0.475 0.250 0.174
O 2e 0.636 0.250 0.611
Tl has 3 or 6 O at 2.23–2.79 Å.

The relaxation of Tl4O3 on the coarser k-mesh, printed by the script:
step   energy/eV  volume/Å³  force/(eV/Å)  pressure/GPa  cycles
   1  -466.08448    280.253        0.1329        -0.918       9
   2  -466.10356    274.683        0.1252        -0.376      11
   3  -466.11226    270.468        0.0301          0.14      12
   4  -466.11419    271.455        0.0049         0.008      12

VASP's OSZICAR for Tl4O3, on the final 7×3×3 k-mesh:
       N       E                     dE             d eps       ncg     rms          rms(c)
DAV:   1    -0.466274067689E+03   -0.46627E+03   -0.34533E+00  6624   0.306E+01    0.218E+00
DAV:   2    -0.466140825454E+03    0.13324E+00   -0.98573E-01  6080   0.153E+01    0.111E+00
DAV:   3    -0.466121585198E+03    0.19240E-01   -0.17138E-01  6432   0.446E+00    0.584E-01
DAV:   4    -0.466112370347E+03    0.92149E-02   -0.64906E-02  6304   0.266E+00    0.285E-01
DAV:   5    -0.466113462324E+03   -0.10920E-02   -0.28894E-02  5720   0.172E+00    0.159E-01
DAV:   6    -0.466113418467E+03    0.43857E-04   -0.58078E-03  5496   0.827E-01    0.816E-02
DAV:   7    -0.466113367055E+03    0.51412E-04   -0.74245E-04  7200   0.546E-01    0.391E-02
DAV:   8    -0.466113385326E+03   -0.18271E-04   -0.28729E-04  6192   0.176E-01    0.179E-02
DAV:   9    -0.466113389059E+03   -0.37332E-05   -0.50433E-05  5480   0.105E-01    0.942E-03
DAV:  10    -0.466113391726E+03   -0.26666E-05   -0.35613E-06  2520   0.403E-02
   1 F= -.46611339E+03 E0= -.46611339E+03  d E =-.706874E-32

The lowest states of the two searches for Tl4Zn3O5, in the potential:
group  atoms  Å³/atom  meV/atom
P21       24    16.79       0.0
P1        24    16.85       3.5
P21       24    16.89       5.3
P1        24    16.97       6.8
P1        24    16.80       8.5
P21       24    16.74       9.0
Pc        24    17.54      13.2
Cm        24    18.14      16.5
P1        24    17.26      19.1
P1        48    18.50      20.1
P1        24    17.48      20.8
P1        48    18.41      22.6

The lowest of them:
P21; a 3.315, b 5.327, c 22.834, α 90.0, β 92.3, γ 90.0
Tl 2a 0.831 0.952 0.169
Tl 2a 0.212 0.964 0.323
Tl 2a 0.047 0.951 0.607
Tl 2a 0.548 0.464 0.236
Zn 2a 0.033 0.465 0.083
Zn 2a 0.498 0.468 0.963
Zn 2a 0.724 0.960 0.475
O 2a 0.520 0.340 0.044
O 2a 0.984 0.340 0.924
O 2a 0.051 0.360 0.166
O 2a 0.241 0.831 0.514
O 2a 0.710 0.855 0.392
Tl has 2 O at 2.29–2.42 Å; Zn has 4 O at 1.96–2.02 Å.

The lowest states of the two searches for Tl4Zn5O7, in the potential:
group  atoms  Å³/atom  meV/atom
Cc        32    15.87       0.0
Cc        32    15.92       0.4
C2        16    15.85       3.3
P1        16    15.89       3.7
P1        16    15.88       4.0
C2        16    15.94       4.2
Cm        16    15.59      42.8
Cm        32    15.91      43.4
Cm        48    15.75      43.6
P1        16    15.35      45.5
P1        48    15.60      47.7
P21/m     32    15.47      48.5

The lowest of them:
P1; a 3.291, b 6.540, c 23.684, α 87.1, β 86.1, γ 90.0
Tl 0.710 0.226 0.962
Tl 0.588 0.178 0.598
Tl 0.149 0.452 0.090
Tl 0.019 0.338 0.735
Tl 0.718 0.726 0.962
Tl 0.208 0.678 0.598
Tl 0.149 0.952 0.090
Tl 0.635 0.838 0.735
Zn 0.270 0.067 0.848
Zn 0.593 0.249 0.205
Zn 0.499 0.216 0.392
Zn 0.046 0.483 0.298
Zn 0.954 0.448 0.485
Zn 0.271 0.567 0.848
Zn 0.593 0.749 0.205
Zn 0.502 0.715 0.392
Zn 0.046 0.983 0.298
Zn 0.954 0.948 0.485
O 0.070 0.241 0.251
O 0.975 0.207 0.438
O 0.794 0.077 0.800
O 0.243 0.310 0.895
O 0.616 0.010 0.157
O 0.523 0.474 0.345
O 0.431 0.440 0.533
O 0.069 0.741 0.251
O 0.979 0.707 0.438
O 0.795 0.577 0.800
O 0.251 0.810 0.895
O 0.616 0.509 0.157
O 0.523 0.974 0.345
O 0.430 0.940 0.533
Tl has 2 O at 2.32–2.33 Å; Zn has 4 O at 1.97–1.99 Å.

The lowest states of the two searches for Tl6Zn4O7, in the potential:
group  atoms  Å³/atom  meV/atom
Pm        17    17.38       0.0
P1        34    17.44       5.4
P1        17    17.93       6.4
P1        17    17.28       6.8
P1        17    17.68       8.2
P1        51    17.47       9.3
Cm        17    18.68      10.1
P1        17    17.30      11.2
C2/m      17    18.25      13.5
Amm2      17    18.81      15.2
Pm        17    17.92      16.2
P1        17    17.98      18.3

The lowest of them:
P1; a 3.375, b 8.418, c 10.637, α 102.1, β 90.0, γ 90.0
Tl 0.323 0.973 0.011
Tl 0.824 0.808 0.624
Tl 0.322 0.971 0.391
Tl 0.323 0.618 0.818
Tl 0.823 0.357 0.545
Tl 0.822 0.198 0.828
Zn 0.322 0.406 0.071
Zn 0.822 0.723 0.147
Zn 0.323 0.534 0.352
Zn 0.822 0.208 0.246
O 0.823 0.582 0.447
O 0.322 0.285 0.347
O 0.823 0.738 0.966
O 0.822 0.298 0.095
O 0.322 0.389 0.884
O 0.822 0.965 0.234
O 0.322 0.624 0.195
Tl has 1 to 4 O at 2.19–2.93 Å (uncounted ones from 2.79); Zn has 4 O at 1.91–2.09 Å.

The lowest states of the two searches for Tl6Zn5O8, in the potential:
group  atoms  Å³/atom  meV/atom
P1        19    17.90       0.0
P1        38    16.80       7.4
P1        38    17.71       7.6
P1        19    17.29       7.7
P1        38    17.44      10.3
P1        38    17.74      11.1
P1        19    17.08      23.5
P1        19    17.35      23.7
P1        19    17.64      24.4
Cm        19    17.48      26.9
P1        38    17.88      29.0
P1        19    17.53      29.4

The lowest of them:
P1; a 3.321, b 8.188, c 12.557, α 85.9, β 87.1, γ 89.9
Tl 0.721 0.540 0.132
Tl 0.006 0.898 0.178
Tl 0.161 0.543 0.434
Tl 0.035 0.224 0.289
Tl 0.015 0.771 0.673
Tl 0.531 0.121 0.539
Zn 0.081 0.471 0.896
Zn 0.089 0.109 0.805
Zn 0.619 0.403 0.688
Zn 0.561 0.809 0.920
Zn 0.546 0.172 0.016
O 0.062 0.233 0.936
O 0.078 0.867 0.839
O 0.109 0.502 0.740
O 0.641 0.402 0.531
O 0.567 0.567 0.955
O 0.545 0.271 0.156
O 0.531 0.931 0.049
O 0.603 0.164 0.725
Tl has 2 O at 2.27–2.41 Å; Zn has 4 O at 1.95–2.00 Å.

The lowest states of the two searches for Tl2Zn4O5, in the potential:
group  atoms  Å³/atom  meV/atom
Cc        22    14.79       0.0
Cc        22    14.79       0.0
C2        11    14.73       1.1
C2        11    14.73       1.1
Pc        22    14.94       1.7
P1        22    14.36       2.0
P1        22    14.45       2.3
P1        22    14.49       3.0
Cc        44    14.51       3.5
Cm        33    14.27       8.1
R3        33    14.30       8.3
Cm        22    14.35       8.5

The lowest of them:
P1; a 3.267, b 6.506, c 15.413, α 87.3, β 84.0, γ 90.0
Tl 0.995 0.330 0.060
Tl 0.879 0.067 0.847
Tl 0.550 0.830 0.060
Tl 0.883 0.567 0.847
Zn 0.612 0.295 0.379
Zn 0.469 0.264 0.671
Zn 0.041 0.030 0.525
Zn 0.186 0.061 0.234
Zn 0.615 0.795 0.379
Zn 0.469 0.764 0.671
Zn 0.041 0.529 0.525
Zn 0.185 0.561 0.234
O 0.147 0.303 0.307
O 0.005 0.271 0.598
O 0.723 0.069 0.159
O 0.431 0.004 0.745
O 0.577 0.037 0.452
O 0.151 0.803 0.307
O 0.005 0.771 0.598
O 0.722 0.569 0.159
O 0.433 0.504 0.745
O 0.577 0.537 0.452
Tl has 2 O at 2.31–2.34 Å; Zn has 4 O at 1.97–1.99 Å.

The lowest states of the two searches for Tl2Zn6O7, in the potential:
group  atoms  Å³/atom  meV/atom
P1        30    13.96       0.0
Cm        30    13.96       0.1
Cm        45    13.60       0.6
Pm        30    13.65       0.8
Cm        45    13.63       1.3
Cm        60    13.65       1.9
P1        30    13.96       2.4
P1        60    13.62       2.9
Cm        60    13.66       3.2
Cm        30    13.96       4.8
P1        30    13.97       6.4
Pm        30    13.95       6.8

The lowest of them:
P1; a 3.282, b 5.564, c 23.116, α 96.1, β 94.0, γ 90.0
Tl 0.870 0.897 0.243
Tl 0.446 0.971 0.394
Tl 0.331 0.370 0.172
Tl 0.914 0.446 0.330
Zn 0.278 0.937 0.069
Zn 0.500 0.858 0.505
Zn 0.721 0.050 0.953
Zn 0.054 0.738 0.614
Zn 0.164 0.842 0.838
Zn 0.609 0.956 0.726
Zn 0.773 0.442 0.059
Zn 0.996 0.354 0.496
Zn 0.220 0.560 0.950
Zn 0.554 0.244 0.614
Zn 0.665 0.339 0.840
Zn 0.110 0.455 0.727
O 0.401 0.098 0.305
O 0.678 0.013 0.866
O 0.122 0.805 0.752
O 0.790 0.129 0.094
O 0.011 0.702 0.526
O 0.234 0.904 0.981
O 0.566 0.915 0.639
O 0.955 0.267 0.413
O 0.177 0.517 0.864
O 0.623 0.302 0.753
O 0.288 0.603 0.089
O 0.511 0.207 0.528
O 0.731 0.402 0.974
O 0.067 0.416 0.641
Tl has 2 or 3 O at 2.24–2.69 Å; Zn has 3 or 4 O at 1.93–2.03 Å.

The lowest states of the two searches for Tl2ZnO4, in the potential:
group  atoms  Å³/atom  meV/atom
P-1       28    13.83       0.0
P-1       28    13.83       0.0
P-1       28    13.75       0.9
P-1       28    13.75       0.9
P-1       28    13.84       1.0
P-1       28    13.84       1.0
P-1       28    13.83       1.2
P-1       28    13.83       1.2
P21/m     28    13.69       3.4
P1        28    13.80       3.6
P-1       28    13.84       3.7
C2/m      14    13.81       5.1

The lowest of them:
P-1; a 6.001, b 6.979, c 9.457, α 100.6, β 95.7, γ 90.0
Tl 2i 0.610 0.918 0.648
Tl 2i 0.503 0.745 0.997
Tl 1a 0.000 0.000 0.000
Tl 2i 0.890 0.342 0.354
Tl 1c 0.000 0.500 0.000
Zn 2i 0.886 0.825 0.332
Zn 2i 0.614 0.408 0.665
O 2i 0.650 0.465 0.882
O 2i 0.852 0.279 0.115
O 2i 0.647 0.974 0.887
O 2i 0.850 0.776 0.116
O 2i 0.543 0.361 0.376
O 2i 0.925 0.387 0.611
O 2i 0.576 0.831 0.390
O 2i 0.956 0.925 0.625
Tl has 5 or 6 O at 2.11–2.40 Å; Zn has 4 O at 1.94–2.00 Å.

The lowest states of the two searches for TlZnO2, in the potential:
group  atoms  Å³/atom  meV/atom
P1        32    14.74       0.0
Cm        16    14.57       0.2
Cm        16    14.57       0.2
P1        32    14.75       0.7
P1        48    14.37       1.0
Pm        32    14.54       1.6
Pm        16    14.52       2.1
Pm        32    14.57       2.7
P1        48    14.37       3.1
Pm        16    14.58       3.2
P1        32    14.56       3.6
Cm        16    14.47       4.0

The lowest of them:
P1; a 5.721, b 6.575, c 12.681, α 82.6, β 85.9, γ 90.0
Tl 0.100 0.165 0.301
Tl 0.736 0.080 0.540
Tl 0.592 0.912 0.310
Tl 0.219 0.857 0.659
Tl 0.093 0.665 0.312
Tl 0.718 0.544 0.659
Tl 0.601 0.416 0.303
Tl 0.237 0.379 0.540
Zn 0.302 0.975 0.056
Zn 0.517 0.778 0.856
Zn 0.800 0.228 0.055
Zn 0.992 0.036 0.851
Zn 0.307 0.476 0.057
Zn 0.491 0.268 0.851
Zn 0.809 0.727 0.058
Zn 0.017 0.524 0.856
O 0.856 0.784 0.802
O 0.774 0.186 0.212
O 0.334 0.027 0.807
O 0.908 0.901 0.403
O 0.425 0.151 0.409
O 0.281 0.935 0.215
O 0.977 0.989 0.010
O 0.474 0.236 0.009
O 0.834 0.299 0.807
O 0.784 0.688 0.217
O 0.356 0.546 0.802
O 0.926 0.376 0.409
O 0.409 0.631 0.404
O 0.276 0.440 0.214
O 0.981 0.488 0.012
O 0.484 0.737 0.013
Tl has 3 or 6 O at 2.20–2.71 Å; Zn has 4 O at 1.96–2.02 Å.
